# A search for the voltage window for F2-1: NaZn6Cu6Ag5I24

Its self-consistent runs, the preliminary ones and those for corrections included. Energies and band edges depend on the cutoff and k-points, and different programs and functionals share no zero
| Program | Functional | Cutoff (eV) | Cell | Å³/atom | k-points | Energy (eV) | Pressure (GPa) | Largest force (eV/Å) |
| --- | --- | --- | --- | --- | --- | --- | --- | --- |
| VASP | r2scan+rvv10 (spin) | 500 | Ag4I4 | 34.133 | 8 | −174.39023 |  | 0.0677 |
| VASP | r2scan+rvv10 | 600 | Ag4I4 | 32.146 | 4 | −174.52116 | 0.008 | 0.0123 |
| VASP | r2scan+rvv10 | 600 | Ag4I4 | 32.146 | 16 | −174.55678 | −0.103 | 0.0193 |
| VASP | r2scan+rvv10 (spin) | 500 | Cu4I5 | 29.378 | 6 | −165.82488 |  | 0.0361 |
| VASP | r2scan+rvv10 | 600 | Cu4I5 | 28.628 | 9 | −165.85680 | 0.071 | 0.0011 |
| VASP | r2scan+rvv10 (spin) | 500 | Cu4I5 | 28.628 | 11 | −165.85617 |  | 0.0046 |
| VASP | r2scan+rvv10 | 500 | Cu4I5 | 28.628 | 11 | −165.85617 |  | 0.0046 |
| VASP | r2scan+rvv10 (spin) | 500 | Cu4I5 | 28.628 | 18 | −165.85475 |  | 0.0070 |
| VASP | r2scan+rvv10 | 600 | Cu4I5 | 28.628 | 31 | −165.84514 | −0.146 | 0.0064 |
| VASP | r2scan+rvv10 (spin) | 500 | Na1I1 | 33.328 | 8 | −30.57455 |  | 0.0000 |
| VASP | r2scan+rvv10 | 600 | Na1I1 | 32.666 | 8 | −30.57721 | 0.014 | 0.0000 |
| VASP | r2scan+rvv10 | 600 | Na1I1 | 32.666 | 20 | −30.58270 | −0.016 | 0.0000 |
| VASP | r2scan+rvv10 (spin) | 500 | Zn16I32 | 40.875 | 3 | −946.56998 |  | 0.0246 |
| VASP | r2scan+rvv10 | 600 | Zn16I32 | 36.972 | 3 | −947.02757 | 0.019 | 0.0020 |
| VASP | r2scan+rvv10 | 600 | Zn16I32 | 36.972 | 5 | −947.13547 | −0.045 | 0.0117 |
| VASP | r2scan+rvv10 (spin) | 500 | Zn2Ag4I8 | 36.475 | 6 | −292.67500 |  | 0.0363 |
| VASP | r2scan+rvv10 | 600 | Zn2Ag4I8 | 35.125 | 5 | −292.78993 | 0.015 | 0.0084 |
| VASP | r2scan+rvv10 | 600 | Zn2Ag4I8 | 35.125 | 16 | −292.85668 | −0.081 | 0.0192 |
| VASP | r2scan+rvv10 (spin) | 500 | Na8Zn4I16 | 37.502 | 4 | −481.11372 |  | 0.0636 |
| VASP | r2scan+rvv10 | 600 | Na8Zn4I16 | 36.191 | 3 | −481.19789 | 0.016 | 0.0115 |
| VASP | r2scan+rvv10 | 600 | Na8Zn4I16 | 36.191 | 10 | −481.23079 | 0.034 | 0.0096 |
| VASP | r2scan+rvv10 (spin) | 500 | Cu5I6 | 28.947 | 7 | −201.15327 |  | 0.0504 |
| VASP | r2scan+rvv10 | 600 | Cu5I6 | 28.152 | 12 | −201.14275 | −0.002 | 0.0029 |
| VASP | r2scan+rvv10 (spin) | 500 | Cu5I6 | 28.152 | 18 | −201.10718 |  | 0.0204 |
| VASP | r2scan+rvv10 | 500 | Cu5I6 | 28.152 | 18 | −201.10719 |  | 0.0204 |
| VASP | r2scan+rvv10 (spin) | 500 | Cu5I6 | 28.152 | 18 | −201.10718 |  | 0.0203 |
| VASP | r2scan+rvv10 (spin) | 500 | Cu5I6 | 28.152 | 18 | −201.10719 |  | 0.0204 |
| VASP | r2scan+rvv10 | 600 | Cu5I6 | 28.152 | 53 | −201.10967 | 0.266 | 0.0139 |
| VASP | r2scan+rvv10 (spin) | 500 | Na5Ag1I6 | 32.169 | 8 | −196.36144 |  | 0.0182 |
| VASP | r2scan+rvv10 | 600 | Na5Ag1I6 | 31.801 | 5 | −196.37159 | −0.005 | 0.0077 |
| VASP | r2scan+rvv10 | 600 | Na5Ag1I6 | 31.801 | 24 | −196.39934 | −0.009 | 0.0075 |
| VASP | r2scan+rvv10 (spin) | 500 | Cu6I6 | 27.488 | 5 | −211.41358 |  | 0.0331 |
| VASP | r2scan+rvv10 | 600 | Cu6I6 | 26.345 | 4 | −211.37707 | 0.016 | 0.0029 |
| VASP | r2scan+rvv10 | 600 | Cu6I6 | 26.345 | 19 | −211.47946 | −0.221 | 0.0195 |
| VASP | r2scan+rvv10 (spin) | 500 | Cu2Ag1I4 | 32.315 | 6 | −138.67327 |  | 0.0422 |
| VASP | r2scan+rvv10 | 600 | Cu2Ag1I4 | 31.028 | 8 | −138.78352 | 0.069 | 0.0061 |
| VASP | r2scan+rvv10 (spin) | 500 | Cu2Ag1I4 | 31.028 | 14 | −138.68387 |  | 0.0202 |
| VASP | r2scan+rvv10 | 500 | Cu2Ag1I4 | 31.028 | 14 | −138.68387 |  | 0.0199 |
| VASP | r2scan+rvv10 (spin) | 500 | Cu2Ag1I4 | 31.028 | 14 | −138.68387 |  | 0.0207 |
| VASP | r2scan+rvv10 (spin) | 500 | Cu2Ag1I4 | 31.028 | 14 | −138.68387 |  | 0.0208 |
| VASP | r2scan+rvv10 | 600 | Cu2Ag1I4 | 31.028 | 34 | −138.70483 | 0.188 | 0.0135 |
| VASP | r2scan+rvv10 (spin) | 500 | Ag1Cu2I4 | 32.430 | 6 | −138.62891 |  | 0.0286 |
| VASP | r2scan+rvv10 (spin) | 600 | Ag1Cu2I4 | 31.430 | 9 | −138.68207 | 0.044 | 0.0085 |
| VASP | r2scan+rvv10 (spin) | 600 | Ag1Cu2I4 | 31.420 | 9 | −138.68200 | 0.045 | 0.0086 |
| VASP | r2scan+rvv10 (spin) | 500 | Ag1Cu2I4 | 31.430 | 18 | −138.63772 |  | 0.0137 |
| VASP | r2scan+rvv10 | 500 | Ag1Cu2I4 | 31.430 | 18 | −138.63708 |  | 0.0136 |
| VASP | r2scan+rvv10 (spin) | 500 | Ag1Cu2I4 | 31.430 | 18 | −138.63775 |  | 0.0147 |
| VASP | r2scan+rvv10 (spin) | 500 | Ag1Cu2I4 | 31.430 | 27 | −138.63770 |  | 0.0141 |
| VASP | r2scan+rvv10 | 600 | Ag1Cu2I4 | 31.430 | 30 | −138.66094 | 0.042 | 0.0147 |
| VASP | r2scan+rvv10 (spin) | 500 | Cu2Zn1I4 | 30.859 | 6 | −129.64862 |  | 0.0355 |
| VASP | r2scan+rvv10 | 600 | Cu2Zn1I4 | 30.667 | 5 | −129.56272 | −0.017 | 0.0031 |
| VASP | r2scan+rvv10 | 600 | Cu2Zn1I4 | 30.667 | 18 | −129.66601 | −0.226 | 0.0285 |
